# Ordering by a cluster expansion and Monte Carlo: Sr5Ti9Hg3PbO27

DFT here is VASP in r²SCAN+rVV10.

## The cells

The lattice of Sr5Ti9Hg3PbO27 (F3), in its primitive cell (Å, degrees and fractional coordinates), with the shared sites' fillings Sr 0.556, Hg 0.333, Pb 0.111
P-1; a 5.497, b 8.637, c 11.739, α 90.1, β 90.6, γ 108.0
O 0.310 0.058 0.876
O 0.164 0.335 0.839
O 0.560 0.614 0.778
Ti 0.937 0.889 0.222
Sr/Hg/Pb 0.095 0.215 0.058
O 0.690 0.942 0.124
O 0.606 0.226 0.057
O 0.277 0.483 0.028
Ti 0.394 0.776 0.447
Sr/Hg/Pb 0.547 0.111 0.279
O 0.191 0.832 0.319
O 0.050 0.105 0.285
O 0.440 0.386 0.222
Ti 0.841 0.667 0.667
Sr/Hg/Pb 0.000 0.000 0.500
O 0.918 0.380 0.234
O 0.836 0.665 0.161
O 0.181 0.957 0.099
Ti 0.606 0.224 0.553
Sr/Hg/Pb 0.776 0.556 0.389
O 0.424 0.283 0.438
O 0.255 0.549 0.396
O 0.678 0.818 0.345
Ti 0.063 0.111 0.778
Sr/Hg/Pb 0.224 0.444 0.611
O 0.809 0.168 0.681
O 0.745 0.451 0.604
O 0.088 0.734 0.548
Ti 0.500 0.000 0.000
Sr/Hg/Pb 0.681 0.332 0.831
O 0.576 0.717 0.562
O 0.500 0.000 0.500
O 0.912 0.266 0.452
Ti 0.307 0.555 0.890
Sr/Hg/Pb 0.453 0.889 0.721
O 0.082 0.620 0.766
O 0.950 0.895 0.715
O 0.322 0.182 0.655
Ti 0.693 0.445 0.110
Sr/Hg/Pb 0.905 0.785 0.942
O 0.723 0.517 0.972
O 0.394 0.774 0.943
O 0.819 0.043 0.901
Ti 0.159 0.333 0.333
Sr/Hg/Pb 0.319 0.668 0.169

The last line of VASP's OSZICAR on the fine mesh, in eV for the primitive cell
O1, 45 atoms: 1 F= -.72227363E+03 E0= -.72227363E+03  d E =-.476868E-24
O2, 45 atoms: 1 F= -.72227303E+03 E0= -.72227303E+03  d E =-.190899E-29
F3-1, 45 atoms: 1 F= -.72227277E+03 E0= -.72227277E+03  d E =-.431341E-76
O4, 45 atoms: 1 F= -.72227120E+03 E0= -.72227120E+03  d E =-.412275E-43
F3-13, 45 atoms: 1 F= -.72223156E+03 E0= -.72223156E+03  d E =-.103950E-15
O6, 45 atoms: 1 F= -.72222217E+03 E0= -.72222217E+03  d E =-.422438E-21
O7, 45 atoms: 1 F= -.72221357E+03 E0= -.72221357E+03  d E =-.673908E-17
O8, 45 atoms: 1 F= -.72219428E+03 E0= -.72219428E+03  d E =-.113379E-21
O9, 45 atoms: 1 F= -.72217853E+03 E0= -.72217853E+03  d E =-.187343E-36
O10, 45 atoms: 1 F= -.72217228E+03 E0= -.72217228E+03  d E =-.117707E-29
O11, 45 atoms: 1 F= -.72217204E+03 E0= -.72217204E+03  d E =-.370406E-39
O12, 45 atoms: 1 F= -.72214911E+03 E0= -.72214911E+03  d E =-.663244E-43
O13, 45 atoms: 1 F= -.72212632E+03 E0= -.72212632E+03  d E =-.698386E-17
O14, 45 atoms: 1 F= -.72212622E+03 E0= -.72212622E+03  d E =-.434252E-29
O15, 45 atoms: 1 F= -.72212474E+03 E0= -.72212474E+03  d E =-.839911E-27
F3-65, 45 atoms: 1 F= -.72212100E+03 E0= -.72212100E+03  d E =-.616589-137
O17, 45 atoms: 1 F= -.72209557E+03 E0= -.72209557E+03  d E =-.148181E-12
O18, 45 atoms: 1 F= -.72205829E+03 E0= -.72205829E+03  d E =-.471986E-19
O19, 45 atoms: 1 F= -.72202935E+03 E0= -.72202935E+03  d E =-.163997E-48

Orderings in DFT, in meV per atom from the lowest. Those without an earlier name are named O with their rank
| Ordering | Atoms | Space group | Volume (Å³/atom) | Gap in r²SCAN+rVV10 (eV) | DFT | Predicted with it left out |
| --- | --- | --- | --- | --- | --- | --- |
| O1 | 45 | P1 | 11.76 | 2.255 | 0.00 | 2.73 |
| O2 | 45 | P1 | 11.75 | 2.250 | 0.01 | 0.90 |
| F3-1 | 45 | P1 | 11.77 | 2.258 | 0.02 | 0.18 |
| O4 | 45 | P1 | 11.75 | 2.330 | 0.05 | 0.15 |
| F3-13 | 45 | P1 | 11.76 | 2.373 | 0.93 | 1.52 |
| O6 | 45 | P1 | 11.76 | 2.285 | 1.14 | 1.18 |
| O7 | 45 | P1 | 11.75 | 2.287 | 1.33 | 3.28 |
| O8 | 45 | P1 | 11.76 | 2.353 | 1.76 | 2.23 |
| O9 | 45 | P1 | 11.76 | 2.389 | 2.11 | 2.48 |
| O10 | 45 | P1 | 11.75 | 2.264 | 2.25 | 2.12 |
| O11 | 45 | P1 | 11.75 | 2.266 | 2.26 | 2.37 |
| O12 | 45 | P1 | 11.77 | 2.354 | 2.77 | 1.95 |
| O13 | 45 | P1 | 11.75 | 2.310 | 3.27 | 3.13 |
| O14 | 45 | P1 | 11.75 | 2.309 | 3.28 | 2.35 |
| O15 | 45 | P1 | 11.78 | 2.322 | 3.31 | 1.70 |
| F3-65 | 45 | P1 | 11.75 | 2.261 | 3.39 | 3.29 |
| O17 | 45 | P1 | 11.76 | 2.216 | 3.96 | 3.89 |
| O18 | 45 | P1 | 11.74 | 2.203 | 4.79 | 2.23 |
| O19 | 45 | P1 | 11.77 | 2.429 | 5.43 | 1.73 |

## The lowest new orderings as DFT relaxed them

## Every temperature

Canonical Monte Carlo (mchammer), cooling 16 boxes of 12×4×4 cells with 1728 shared sites, for about 112 kept sweeps at each temperature. Energies are from the lowest ordering in DFT, and ± is the standard error over the boxes. Vibrations are left out. The random limit has 2.89 meV per atom (± 1.07 over refits, in its height over the lowest ordering's fitted energy), and an entropy of 0.1874 k per atom, from which the rest is integrated. Its error grows on cooling, and can take it below zero
| T (K) | Energy (meV/atom) | Heat capacity (k per shared site) | Entropy (k/atom) | Free energy (meV/atom) |
| --- | --- | --- | --- | --- |
| 40000 | 2.77 ± 0.00 | 0.000 ± 0.000 | 0.1874 | −643.05 |
| 16000 | 2.73 ± 0.00 | 0.000 ± 0.000 | 0.1873 | −255.57 |
| 9000 | 2.67 ± 0.00 | 0.001 ± 0.000 | 0.1873 | −142.58 |
| 6000 | 2.61 ± 0.00 | 0.002 ± 0.000 | 0.1872 | −94.17 |
| 4000 | 2.52 ± 0.00 | 0.004 ± 0.000 | 0.1870 | −61.93 |
| 3000 | 2.42 ± 0.00 | 0.007 ± 0.000 | 0.1866 | −45.83 |
| 2400 | 2.33 ± 0.00 | 0.011 ± 0.001 | 0.1862 | −36.19 |
| 2000 | 2.24 ± 0.00 | 0.015 ± 0.001 | 0.1858 | −29.78 |
| 1700 | 2.14 ± 0.00 | 0.021 ± 0.001 | 0.1851 | −24.98 |
| 1450 | 2.03 ± 0.00 | 0.030 ± 0.001 | 0.1843 | −21.00 |
| 1200 | 1.88 ± 0.00 | 0.041 ± 0.001 | 0.1830 | −17.04 |
| 1050 | 1.76 ± 0.00 | 0.049 ± 0.002 | 0.1817 | −14.68 |
| 900 | 1.60 ± 0.00 | 0.066 ± 0.002 | 0.1798 | −12.35 |
| 780 | 1.44 ± 0.00 | 0.092 ± 0.004 | 0.1777 | −10.50 |
| 680 | 1.27 ± 0.00 | 0.114 ± 0.004 | 0.1749 | −8.98 |
| 600 | 1.09 ± 0.00 | 0.123 ± 0.004 | 0.1717 | −7.78 |
| 520 | 0.89 ± 0.00 | 0.166 ± 0.008 | 0.1673 | −6.61 |
| 450 | 0.65 ± 0.00 | 0.217 ± 0.009 | 0.1617 | −5.62 |
| 390 | 0.41 ± 0.00 | 0.240 ± 0.007 | 0.1550 | −4.80 |
| 340 | 0.16 ± 0.00 | 0.325 ± 0.013 | 0.1469 | −4.15 |
| 326 | 0.07 ± 0.00 | 0.361 ± 0.009 | 0.1439 | −3.97 |
| 313 | −0.02 ± 0.00 | 0.405 ± 0.011 | 0.1407 | −3.81 |
| 300 | −0.12 ± 0.00 | 0.439 ± 0.020 | 0.1370 | −3.66 |
| 287 | −0.24 ± 0.01 | 0.554 ± 0.025 | 0.1321 | −3.51 |
| 274 | −0.41 ± 0.01 | 0.664 ± 0.033 | 0.1252 | −3.36 |
| 260 | −0.63 ± 0.01 | 0.653 ± 0.033 | 0.1155 | −3.22 |
| 248 | −0.78 ± 0.01 | 0.654 ± 0.018 | 0.1085 | −3.10 |
| 235 | −0.94 ± 0.00 | 0.572 ± 0.029 | 0.1008 | −2.98 |
| 225 | −1.03 ± 0.00 | 0.545 ± 0.021 | 0.0966 | −2.90 |
| 209 | −1.17 ± 0.00 | 0.418 ± 0.022 | 0.0889 | −2.77 |
| 195 | −1.27 ± 0.00 | 0.380 ± 0.016 | 0.0830 | −2.67 |
| 170 | −1.45 ± 0.00 | 0.286 ± 0.015 | 0.0717 | −2.50 |
| 145 | −1.59 ± 0.00 | 0.212 ± 0.014 | 0.0612 | −2.36 |
| 125 | −1.69 ± 0.00 | 0.199 ± 0.014 | 0.0523 | −2.26 |
| 105 | −1.77 ± 0.00 | 0.144 ± 0.013 | 0.0441 | −2.17 |
| 90 | −1.83 ± 0.00 | 0.102 ± 0.006 | 0.0374 | −2.12 |
| 75 | −1.87 ± 0.00 | 0.081 ± 0.009 | 0.0312 | −2.08 |
| 62 | −1.90 ± 0.00 | 0.086 ± 0.011 | 0.0266 | −2.04 |
| 50 | −1.93 ± 0.00 | 0.057 ± 0.012 | 0.0213 | −2.02 |
| 40 | −1.94 ± 0.00 | 0.044 ± 0.011 | 0.0174 | −2.00 |

Order of Sr/Hg/Pb in those boxes. α is the Warren–Cowley parameter of a shell, with its number of neighbours: negative where unlike neighbours are commoner than by chance. The strongest wave's share of the occupations' variance, and the correlation beyond a quarter of the box along each axis (a root mean square), are near 0 without long-range order. Both leave out the order that comes from each element's preference for kinds of site, which the next table has, so they are also 0 in a crystal that is fully ordered in that way
| T (K) | α at 3.88 Å (5.56) | α at 4.08 Å (0.444) | α at 5.50 Å (12) | α at 6.74 Å (8) | α at 7.75 Å (5.11) | Strongest wave | Far along a | Far along b | Far along c |
| --- | --- | --- | --- | --- | --- | --- | --- | --- | --- |
| 40000 | 0.002 | −0.003 | 0.000 | 0.000 | 0.000 | 0.019 | 0.02 | 0.02 | 0.02 |
| 16000 | 0.002 | −0.004 | 0.000 | −0.001 | 0.000 | 0.019 | 0.02 | 0.02 | 0.02 |
| 9000 | 0.006 | −0.002 | 0.000 | −0.001 | −0.001 | 0.019 | 0.02 | 0.02 | 0.02 |
| 6000 | 0.007 | −0.008 | −0.001 | −0.001 | −0.001 | 0.019 | 0.02 | 0.02 | 0.02 |
| 4000 | 0.010 | −0.010 | −0.001 | −0.001 | 0.000 | 0.019 | 0.02 | 0.02 | 0.02 |
| 3000 | 0.014 | −0.013 | −0.001 | 0.000 | 0.001 | 0.019 | 0.02 | 0.02 | 0.02 |
| 2400 | 0.019 | −0.016 | −0.002 | −0.001 | 0.002 | 0.019 | 0.02 | 0.02 | 0.02 |
| 2000 | 0.023 | −0.016 | −0.001 | 0.000 | 0.002 | 0.019 | 0.02 | 0.02 | 0.02 |
| 1700 | 0.028 | −0.026 | −0.002 | −0.001 | 0.004 | 0.019 | 0.02 | 0.02 | 0.02 |
| 1450 | 0.030 | −0.026 | −0.003 | 0.000 | 0.006 | 0.019 | 0.02 | 0.02 | 0.02 |
| 1200 | 0.036 | −0.034 | −0.003 | 0.000 | 0.008 | 0.019 | 0.02 | 0.02 | 0.02 |
| 1050 | 0.042 | −0.035 | −0.004 | 0.000 | 0.010 | 0.019 | 0.02 | 0.02 | 0.02 |
| 900 | 0.048 | −0.040 | −0.005 | 0.000 | 0.015 | 0.019 | 0.02 | 0.02 | 0.02 |
| 780 | 0.054 | −0.055 | −0.006 | 0.000 | 0.020 | 0.019 | 0.02 | 0.02 | 0.02 |
| 680 | 0.061 | −0.062 | −0.009 | 0.002 | 0.026 | 0.020 | 0.02 | 0.02 | 0.02 |
| 600 | 0.066 | −0.074 | −0.010 | 0.004 | 0.033 | 0.020 | 0.02 | 0.02 | 0.02 |
| 520 | 0.074 | −0.086 | −0.014 | 0.005 | 0.043 | 0.021 | 0.02 | 0.02 | 0.02 |
| 450 | 0.079 | −0.104 | −0.020 | 0.011 | 0.056 | 0.022 | 0.02 | 0.03 | 0.03 |
| 390 | 0.084 | −0.125 | −0.026 | 0.020 | 0.072 | 0.024 | 0.03 | 0.03 | 0.03 |
| 340 | 0.086 | −0.152 | −0.035 | 0.035 | 0.094 | 0.028 | 0.03 | 0.04 | 0.03 |
| 326 | 0.086 | −0.167 | −0.039 | 0.041 | 0.103 | 0.031 | 0.03 | 0.05 | 0.03 |
| 313 | 0.083 | −0.178 | −0.044 | 0.052 | 0.115 | 0.035 | 0.03 | 0.06 | 0.03 |
| 300 | 0.081 | −0.197 | −0.048 | 0.066 | 0.129 | 0.042 | 0.04 | 0.07 | 0.04 |
| 287 | 0.072 | −0.226 | −0.056 | 0.095 | 0.156 | 0.061 | 0.05 | 0.10 | 0.06 |
| 274 | 0.057 | −0.265 | −0.067 | 0.144 | 0.201 | 0.102 | 0.09 | 0.14 | 0.10 |
| 260 | 0.033 | −0.330 | −0.083 | 0.218 | 0.270 | 0.195 | 0.18 | 0.22 | 0.19 |
| 248 | 0.020 | −0.369 | −0.092 | 0.264 | 0.311 | 0.245 | 0.24 | 0.27 | 0.24 |
| 235 | 0.006 | −0.415 | −0.102 | 0.312 | 0.355 | 0.308 | 0.30 | 0.32 | 0.30 |
| 225 | 0.002 | −0.434 | −0.106 | 0.331 | 0.373 | 0.329 | 0.32 | 0.34 | 0.32 |
| 209 | −0.006 | −0.473 | −0.113 | 0.365 | 0.405 | 0.369 | 0.36 | 0.37 | 0.36 |
| 195 | −0.010 | −0.495 | −0.117 | 0.385 | 0.423 | 0.392 | 0.38 | 0.40 | 0.39 |
| 170 | −0.013 | −0.546 | −0.120 | 0.418 | 0.449 | 0.430 | 0.42 | 0.44 | 0.42 |
| 145 | −0.013 | −0.583 | −0.122 | 0.435 | 0.463 | 0.457 | 0.45 | 0.47 | 0.44 |
| 125 | −0.015 | −0.623 | −0.122 | 0.449 | 0.471 | 0.481 | 0.47 | 0.50 | 0.47 |
| 105 | −0.013 | −0.645 | −0.117 | 0.462 | 0.473 | 0.496 | 0.48 | 0.52 | 0.47 |
| 90 | −0.016 | −0.668 | −0.116 | 0.469 | 0.476 | 0.510 | 0.49 | 0.54 | 0.49 |
| 75 | −0.016 | −0.685 | −0.114 | 0.476 | 0.480 | 0.522 | 0.51 | 0.55 | 0.50 |
| 62 | −0.016 | −0.693 | −0.112 | 0.478 | 0.482 | 0.528 | 0.51 | 0.56 | 0.50 |
| 50 | −0.013 | −0.705 | −0.110 | 0.482 | 0.486 | 0.535 | 0.52 | 0.57 | 0.51 |
| 40 | −0.012 | −0.706 | −0.107 | 0.486 | 0.490 | 0.538 | 0.52 | 0.58 | 0.51 |

The three sizes side by side, as 4×4×2 / 6×4×4 / 12×4×4 cells, with about 2667 / 387 / 112 kept sweeps at each temperature. A larger box whose energy stays above a smaller one's may have fallen out of equilibrium, and its entropy is then too high
| T (K) | Energy (meV/atom) | Heat capacity (k per shared site) | Strongest wave of Sr/Hg/Pb |
| --- | --- | --- | --- |
| 40000 | 2.79 / 2.77 / 2.77 | 0.00 / 0.00 / 0.00 | 0.09 / 0.03 / 0.02 |
| 16000 | 2.74 / 2.73 / 2.73 | 0.00 / 0.00 / 0.00 | 0.09 / 0.03 / 0.02 |
| 9000 | 2.68 / 2.68 / 2.67 | 0.00 / 0.00 / 0.00 | 0.09 / 0.04 / 0.02 |
| 6000 | 2.62 / 2.62 / 2.61 | 0.00 / 0.00 / 0.00 | 0.09 / 0.03 / 0.02 |
| 4000 | 2.52 / 2.51 / 2.52 | 0.00 / 0.00 / 0.00 | 0.09 / 0.04 / 0.02 |
| 3000 | 2.43 / 2.42 / 2.42 | 0.01 / 0.01 / 0.01 | 0.09 / 0.04 / 0.02 |
| 2400 | 2.34 / 2.33 / 2.33 | 0.01 / 0.01 / 0.01 | 0.09 / 0.04 / 0.02 |
| 2000 | 2.24 / 2.24 / 2.24 | 0.02 / 0.02 / 0.02 | 0.09 / 0.04 / 0.02 |
| 1700 | 2.15 / 2.14 / 2.14 | 0.02 / 0.02 / 0.02 | 0.09 / 0.04 / 0.02 |
| 1450 | 2.04 / 2.03 / 2.03 | 0.03 / 0.03 / 0.03 | 0.09 / 0.04 / 0.02 |
| 1200 | 1.89 / 1.88 / 1.88 | 0.04 / 0.04 / 0.04 | 0.09 / 0.04 / 0.02 |
| 1050 | 1.77 / 1.77 / 1.76 | 0.05 / 0.05 / 0.05 | 0.09 / 0.04 / 0.02 |
| 900 | 1.61 / 1.60 / 1.60 | 0.07 / 0.07 / 0.07 | 0.09 / 0.04 / 0.02 |
| 780 | 1.44 / 1.44 / 1.44 | 0.09 / 0.09 / 0.09 | 0.10 / 0.04 / 0.02 |
| 680 | 1.27 / 1.26 / 1.27 | 0.11 / 0.11 / 0.11 | 0.10 / 0.04 / 0.02 |
| 600 | 1.10 / 1.10 / 1.09 | 0.14 / 0.13 / 0.12 | 0.10 / 0.04 / 0.02 |
| 520 | 0.89 / 0.89 / 0.89 | 0.17 / 0.17 / 0.17 | 0.10 / 0.04 / 0.02 |
| 450 | 0.66 / 0.65 / 0.65 | 0.21 / 0.21 / 0.22 | 0.10 / 0.04 / 0.02 |
| 390 | 0.40 / 0.41 / 0.41 | 0.26 / 0.26 / 0.24 | 0.11 / 0.04 / 0.02 |
| 340 | 0.15 / 0.15 / 0.16 | 0.34 / 0.34 / 0.33 | 0.11 / 0.05 / 0.03 |
| 326 | 0.06 / 0.06 / 0.07 | 0.38 / 0.38 / 0.36 | 0.12 / 0.05 / 0.03 |
| 313 | −0.04 / −0.02 / −0.02 | 0.44 / 0.43 / 0.41 | 0.13 / 0.06 / 0.04 |
| 300 | −0.16 / −0.13 / −0.12 | 0.56 / 0.51 / 0.44 | 0.14 / 0.07 / 0.04 |
| 287 | −0.29 / −0.26 / −0.24 | 0.67 / 0.60 / 0.55 | 0.16 / 0.09 / 0.06 |
| 274 | −0.46 / −0.42 / −0.41 | 0.77 / 0.81 / 0.66 | 0.20 / 0.13 / 0.10 |
| 260 | −0.62 / −0.64 / −0.63 | 0.85 / 0.75 / 0.65 | 0.24 / 0.21 / 0.19 |
| 248 | −0.78 / −0.80 / −0.78 | 0.75 / 0.67 / 0.65 | 0.28 / 0.27 / 0.25 |
| 235 | −0.92 / −0.92 / −0.94 | 0.62 / 0.62 / 0.57 | 0.32 / 0.30 / 0.31 |
| 225 | −1.03 / −1.03 / −1.03 | 0.54 / 0.51 / 0.54 | 0.36 / 0.34 / 0.33 |
| 209 | −1.17 / −1.16 / −1.17 | 0.47 / 0.46 / 0.42 | 0.39 / 0.37 / 0.37 |
| 195 | −1.27 / −1.27 / −1.27 | 0.40 / 0.39 / 0.38 | 0.42 / 0.40 / 0.39 |
| 170 | −1.44 / −1.45 / −1.45 | 0.37 / 0.34 / 0.29 | 0.45 / 0.44 / 0.43 |
| 145 | −1.60 / −1.60 / −1.59 | 0.35 / 0.30 / 0.21 | 0.48 / 0.47 / 0.46 |
| 125 | −1.73 / −1.71 / −1.69 | 0.34 / 0.26 / 0.20 | 0.51 / 0.48 / 0.48 |
| 105 | −1.83 / −1.81 / −1.77 | 0.21 / 0.20 / 0.14 | 0.53 / 0.50 / 0.50 |
| 90 | −1.90 / −1.87 / −1.83 | 0.14 / 0.16 / 0.10 | 0.54 / 0.52 / 0.51 |
| 75 | −1.95 / −1.92 / −1.87 | 0.10 / 0.11 / 0.08 | 0.55 / 0.53 / 0.52 |
| 62 | −1.97 / −1.94 / −1.90 | 0.06 / 0.07 / 0.09 | 0.55 / 0.53 / 0.53 |
| 50 | −1.98 / −1.96 / −1.93 | 0.04 / 0.06 / 0.06 | 0.55 / 0.54 / 0.54 |
| 40 | −1.99 / −1.98 / −1.94 | 0.03 / 0.04 / 0.04 | 0.55 / 0.54 / 0.54 |
